# Inelastic neutron scattering: RbYbAu3, polymorph S1

The nominal charges in RbYbAu3 are Rb +1, Yb +2 and Au -1.

Inelastic neutron scattering of polymorph S1: peaks of a powder's coherent one-phonon spectrum at 20 K, from the learned potential's phonons, averaged over Q from 2 to 10 1/Å
A peak is a bin, 0.26 meV wide, that stands over three combined standard errors above the dip between it and any higher one. The search starts after the first bin that lies wholly above 0.1 THz, and at most the ten highest are listed.
| Energy (meV) | THz | S (fm² per meV and atom) | Standard error of S over ten batches of directions |
| --- | --- | --- | --- |
| 3.8 | 0.91 | 0.6896 | ±0.0207 |
| 5.6 | 1.35 | 0.5574 | ±0.0232 |
| 7.7 | 1.86 | 0.5054 | ±0.0182 |
| 9.0 | 2.17 | 0.4730 | ±0.0141 |
| 11.3 | 2.74 | 0.4020 | ±0.0169 |
| 13.1 | 3.18 | 0.2128 | ±0.0118 |
| 14.2 | 3.43 | 0.2509 | ±0.0110 |
| 15.2 | 3.68 | 0.1906 | ±0.0112 |
| 17.0 | 4.12 | 0.0639 | ±0.0019 |

Limits and warnings
The bars cover the sampling alone. Incoherent scattering, absorption, scattering by several phonons and the modes' widths are left out, as is which Q and E an instrument can reach.
No separate long-range electric term is added to the phonons, so the splitting of longitudinal from transverse optical modes is missing at Γ and rough near it.

Wall time and hardware
The phonons, the pair distributions and the neutron spectra together, in the learned potential, for S1 (10 atoms in the cell): 11 s on one H100 and 20 CPU cores, both shared with up to five other calculations.
